# A search under pressure: KTl2Zn12Ag6Au3F36

DFT here is VASP in r²SCAN+rVV10.

ZnF2 at 5 GPa, as DFT relaxed it:
Pbcn; a 4.586, b 5.565, c 5.068, α 90.0, β 90.0, γ 90.0
Zn 4c 0.500 0.164 0.750
F 8d 0.738 0.106 0.077
Zn has 6 F at 1.96–2.05 Å.

VASP's OSZICAR for ZnF2 at 5 GPa, and the stress from its OUTCAR, to which the script adds a correction for the finite basis (the Pulay stress):
       N       E                     dE             d eps       ncg     rms          rms(c)
DAV:   1    -0.877174517399E+02   -0.87717E+02   -0.23348E+00  6400   0.185E+01    0.134E+00
DAV:   2    -0.876865716419E+02    0.30880E-01   -0.18951E-01  5512   0.209E+01    0.464E-01
DAV:   3    -0.876876865586E+02   -0.11149E-02   -0.24833E-02  7056   0.251E+00    0.237E-01
DAV:   4    -0.876864978870E+02    0.11887E-02   -0.15452E-03  7432   0.981E-01    0.849E-02
DAV:   5    -0.876862740815E+02    0.22381E-03   -0.57843E-04  5968   0.557E-01    0.162E-02
DAV:   6    -0.876861656154E+02    0.10847E-03   -0.61689E-05  5376   0.407E-01    0.751E-03
DAV:   7    -0.876861776758E+02   -0.12060E-04   -0.45212E-05  5776   0.150E-01    0.964E-03
DAV:   8    -0.876861777218E+02   -0.45964E-07   -0.74693E-06  2752   0.797E-02
   1 F= -.87686178E+02 E0= -.87686178E+02  d E =-.243317E-27
  in kB      45.72303    45.29909    46.52685     0.00000     0.00000     0.00000
  external pressure =       45.85 kB  Pullay stress =        0.00 kB

AgAu3 at 5 GPa, as DFT relaxed it:
Pm-3m; a 4.052, b 4.052, c 4.052, α 90.0, β 90.0, γ 90.0
Ag 1a 0.000 0.000 0.000
Au 3c 0.000 0.500 0.500
Ag has 12 neighbours at 2.87 Å; Au has 12 neighbours at 2.87 Å.

VASP's OSZICAR for AgAu3 at 5 GPa, and the stress from its OUTCAR, to which the script adds a correction for the finite basis (the Pulay stress):
       N       E                     dE             d eps       ncg     rms          rms(c)
DAV:   1    -0.167346948284E+03   -0.16735E+03   -0.17391E+00  7360   0.157E+01    0.557E+00
DAV:   2    -0.167246509760E+03    0.10044E+00   -0.45229E-01  8448   0.129E+01    0.513E+00
DAV:   3    -0.167245071678E+03    0.14381E-02   -0.43731E-02  6544   0.264E+00    0.320E+00
DAV:   4    -0.167244907620E+03    0.16406E-03   -0.69158E-03  7504   0.866E-01    0.124E-01
DAV:   5    -0.167244817139E+03    0.90482E-04   -0.73733E-04  7312   0.553E-01    0.584E-02
DAV:   6    -0.167244837393E+03   -0.20254E-04   -0.82169E-05  8480   0.118E-01    0.164E-02
DAV:   7    -0.167244845679E+03   -0.82865E-05   -0.78156E-06  6032   0.342E-02    0.359E-03
DAV:   8    -0.167244846760E+03   -0.10804E-05   -0.29949E-07  3680   0.827E-03
   1 F= -.16724485E+03 E0= -.16724200E+03  d E =-.569380E-02
  in kB      50.71275    50.71275    50.71275     0.00000     0.00000    -0.00000
  external pressure =       50.71 kB  Pullay stress =        0.00 kB

ZnAgF3 at 5 GPa, as DFT relaxed it:
Pnma; a 5.484, b 7.743, c 5.522, α 90.0, β 90.0, γ 90.0
Zn 4b 0.000 0.500 0.500
Ag 4c 0.537 0.750 0.493
F 4c 0.009 0.250 0.416
F 8d 0.789 0.543 0.211
Zn has 6 F at 1.99–2.00 Å; Ag has 8 F at 2.35–2.74 Å.

VASP's OSZICAR for ZnAgF3 at 5 GPa, and the stress from its OUTCAR, to which the script adds a correction for the finite basis (the Pulay stress):
       N       E                     dE             d eps       ncg     rms          rms(c)
DAV:   1    -0.183711600990E+03   -0.18371E+03   -0.64714E+00  7520   0.463E+01    0.272E+00
DAV:   2    -0.183531573153E+03    0.18003E+00   -0.11800E+00  6744   0.363E+01    0.956E-01
DAV:   3    -0.183541766398E+03   -0.10193E-01   -0.15093E-01  7864   0.335E+00    0.571E-01
DAV:   4    -0.183540425368E+03    0.13410E-02   -0.14476E-02  9184   0.138E+00    0.249E-01
DAV:   5    -0.183539295415E+03    0.11300E-02   -0.18389E-03  8144   0.135E+00    0.383E-02
DAV:   6    -0.183539349553E+03   -0.54138E-04   -0.11121E-03  8152   0.606E-01    0.229E-02
DAV:   7    -0.183539357988E+03   -0.84351E-05   -0.85792E-05  6112   0.188E-01    0.901E-03
DAV:   8    -0.183539327259E+03    0.30729E-04   -0.21816E-05  4688   0.950E-02    0.211E-03
DAV:   9    -0.183539324795E+03    0.24647E-05   -0.33522E-06  3184   0.510E-02
   1 F= -.18353932E+03 E0= -.18353932E+03  d E =-.985039E-86
  in kB      43.79843    44.25352    44.05642     0.00000     0.00000    -0.00000
  external pressure =       44.04 kB  Pullay stress =        0.00 kB

KTl2F7 at 5 GPa, as DFT relaxed it:
C2/m; a 13.859, b 7.818, c 11.625, α 90.0, β 125.2, γ 90.0
K 4i 0.735 0.500 0.977
K 4i 0.732 0.000 0.650
Tl 4g 0.000 0.238 0.000
Tl 4i 0.759 0.500 0.680
Tl 8j 0.497 0.762 0.316
F 8j 0.879 0.256 0.759
F 8j 0.393 0.769 0.077
F 4i 0.506 0.500 0.749
F 4i 0.391 0.000 0.245
F 4i 0.112 0.000 0.078
F 8j 0.666 0.670 0.500
F 4h 0.500 0.832 0.500
F 4i 0.893 0.500 0.912
F 8j 0.682 0.681 0.752
F 4i 0.616 0.000 0.386
K has 10 or 11 F at 2.52–3.01 Å; Tl has 8 F at 2.15–2.38 Å.

VASP's OSZICAR for KTl2F7 at 5 GPa, and the stress from its OUTCAR, to which the script adds a correction for the finite basis (the Pulay stress):
       N       E                     dE             d eps       ncg     rms          rms(c)
DAV:   1    -0.624119780518E+03   -0.62412E+03   -0.69206E+00 16272   0.183E+01    0.231E+00
DAV:   2    -0.624084250797E+03    0.35530E-01   -0.66492E-01 20048   0.620E+00    0.149E+00
DAV:   3    -0.624079100362E+03    0.51504E-02   -0.68008E-02 19488   0.178E+00    0.825E-01
DAV:   4    -0.624079404724E+03   -0.30436E-03   -0.95924E-03 16952   0.953E-01    0.246E-01
DAV:   5    -0.624079326851E+03    0.77873E-04   -0.27892E-03 19464   0.352E-01    0.138E-01
DAV:   6    -0.624079365933E+03   -0.39082E-04   -0.45772E-04 20000   0.136E-01    0.113E-01
DAV:   7    -0.624079372623E+03   -0.66896E-05   -0.11094E-04 15096   0.120E-01
   1 F= -.62407937E+03 E0= -.62407937E+03  d E =-.473071E-25
  in kB      46.00128    45.95267    46.04839    -0.00000    -0.00000    -0.09342
  external pressure =       46.00 kB  Pullay stress =        0.00 kB
